# Searches of neighbouring compositions: Mn2Zn3Cu2Ni2Cl18

DFT here is VASP in r²SCAN+rVV10. “The potential” is a learned interatomic potential.

MnZnCuNiCl8, as DFT relaxed it:
P1; a 3.571, b 5.766, c 24.442, α 88.6, β 88.0, γ 89.3
Mn 0.481 0.989 0.003
Mn 0.013 0.001 0.872
Zn 0.949 0.978 0.131
Zn 0.543 0.014 0.744
Cu 0.550 0.020 0.499
Cu 0.945 0.976 0.376
Ni 0.423 0.965 0.254
Ni 0.073 0.030 0.621
Cl 0.932 0.741 0.215
Cl 0.438 0.207 0.174
Cl 0.966 0.227 0.048
Cl 0.462 0.744 0.090
Cl 0.950 0.767 0.457
Cl 0.544 0.229 0.418
Cl 0.915 0.192 0.294
Cl 0.373 0.736 0.335
Cl 0.056 0.786 0.701
Cl 0.563 0.253 0.660
Cl 0.122 0.260 0.540
Cl 0.580 0.803 0.581
Cl 0.996 0.750 0.959
Cl 0.499 0.240 0.916
Cl 0.031 0.247 0.785
Cl 0.528 0.764 0.827
Mn has 6 Cl at 2.51–2.55 Å; Zn has 6 Cl at 2.43–2.47 Å; Cu has 5 Cl at 2.27–2.71 Å; Ni has 6 Cl at 2.35–2.45 Å.

The relaxation of MnZnCuNiCl8 on the coarser k-mesh, printed by the script:
step   energy/eV  volume/Å³  force/(eV/Å)  pressure/GPa  cycles
   1  -216.27596    504.261        0.1342        -0.008      46
   2  -216.25941    514.393        0.1379        -0.437      16
   3  -216.28238    503.183        0.0433         0.095      15
   4  -216.28322    502.729        0.0071         0.099      16

VASP's OSZICAR for MnZnCuNiCl8, on the final 7×4×1 k-mesh:
       N       E                     dE             d eps       ncg     rms          rms(c)
DAV:   1     0.340151858626E+04    0.34015E+04   -0.10970E+05 14520   0.275E+03
DAV:   2     0.414708075155E+03   -0.29868E+04   -0.27841E+04 15810   0.983E+02
DAV:   3    -0.219100092630E+03   -0.63381E+03   -0.59387E+03 17970   0.432E+02
DAV:   4    -0.287122077575E+03   -0.68022E+02   -0.66605E+02 17925   0.135E+02
DAV:   5    -0.293191191045E+03   -0.60691E+01   -0.59237E+01 17490   0.357E+01
DAV:   6    -0.294018137257E+03   -0.82695E+00   -0.81252E+00 17625   0.151E+01    0.540E+01
DAV:   7    -0.235409323505E+03    0.58609E+02   -0.28092E+02 15795   0.253E+02    0.570E+01
DAV:   8    -0.215923811892E+03    0.19486E+02   -0.68434E+01 17010   0.176E+02    0.425E+01
DAV:   9    -0.215666104281E+03    0.25771E+00   -0.62152E+01 16890   0.108E+02    0.283E+01
DAV:  10    -0.215912517108E+03   -0.24641E+00   -0.41380E+00 17145   0.322E+01    0.286E+01
DAV:  11    -0.214596005691E+03    0.13165E+01   -0.13266E+01 15900   0.887E+01    0.186E+01
DAV:  12    -0.216692720259E+03   -0.20967E+01   -0.26865E+00 16695   0.326E+01    0.349E+01
DAV:  13    -0.214484550763E+03    0.22082E+01   -0.22604E+01 12795   0.171E+02    0.125E+01
DAV:  14    -0.215143915352E+03   -0.65936E+00   -0.36040E+00 17715   0.224E+01    0.798E+00
DAV:  15    -0.215365918708E+03   -0.22200E+00   -0.71518E-01 17565   0.180E+01    0.621E+00
DAV:  16    -0.215969307027E+03   -0.60339E+00   -0.92756E-01 16665   0.379E+01    0.446E+00
DAV:  17    -0.216122885670E+03   -0.15358E+00   -0.24533E-01 17790   0.106E+01    0.412E+00
DAV:  18    -0.216206297965E+03   -0.83412E-01   -0.75693E-02 17985   0.738E+00    0.323E+00
DAV:  19    -0.216255712243E+03   -0.49414E-01   -0.67988E-02 17115   0.112E+01    0.206E+00
DAV:  20    -0.216271486457E+03   -0.15774E-01   -0.26785E-02 17790   0.278E+00    0.173E+00
DAV:  21    -0.216282124699E+03   -0.10638E-01   -0.17752E-02 17520   0.547E+00    0.127E+00
DAV:  22    -0.216319078600E+03   -0.36954E-01   -0.29931E-02 17670   0.471E+00    0.800E-01
DAV:  23    -0.216325318807E+03   -0.62402E-02   -0.10524E-02 17595   0.155E+00    0.725E-01
DAV:  24    -0.216323174229E+03    0.21446E-02   -0.21071E-03 17040   0.116E+00    0.641E-01
DAV:  25    -0.216320055264E+03    0.31190E-02   -0.16916E-03 17505   0.191E+00    0.537E-01
DAV:  26    -0.216317480330E+03    0.25749E-02   -0.23732E-03 17910   0.156E+00    0.459E-01
DAV:  27    -0.216316439816E+03    0.10405E-02   -0.13378E-03 16395   0.555E-01    0.424E-01
DAV:  28    -0.216316028929E+03    0.41089E-03   -0.22309E-04 15045   0.220E-01    0.414E-01
DAV:  29    -0.216315827864E+03    0.20107E-03   -0.67893E-05 10170   0.106E-01    0.408E-01
DAV:  30    -0.216315615563E+03    0.21230E-03   -0.64537E-06  7500   0.980E-02    0.404E-01
DAV:  31    -0.216309532480E+03    0.60831E-02   -0.86632E-04 17385   0.312E+00    0.280E-01
DAV:  32    -0.216306759482E+03    0.27730E-02   -0.16848E-03 17925   0.183E+00    0.224E-01
DAV:  33    -0.216306301878E+03    0.45760E-03   -0.19625E-03 16335   0.404E-01    0.191E-01
DAV:  34    -0.216306074121E+03    0.22776E-03   -0.36962E-04 16650   0.204E-01    0.177E-01
DAV:  35    -0.216305963491E+03    0.11063E-03   -0.39788E-05 10875   0.839E-02    0.173E-01
DAV:  36    -0.216303541347E+03    0.24221E-02   -0.40714E-04 16380   0.224E+00    0.102E-01
DAV:  37    -0.216302829864E+03    0.71148E-03   -0.10767E-03 17415   0.108E+00    0.800E-02
DAV:  38    -0.216302557455E+03    0.27241E-03   -0.93102E-04 16710   0.764E-01    0.727E-02
DAV:  39    -0.216302570460E+03   -0.13005E-04   -0.96472E-04 16785   0.282E-01    0.640E-02
DAV:  40    -0.216302557515E+03    0.12946E-04   -0.83389E-05 12780   0.183E-01    0.590E-02
DAV:  41    -0.216302536356E+03    0.21159E-04   -0.30787E-05  9000   0.146E-01    0.509E-02
DAV:  42    -0.216302527618E+03    0.87376E-05   -0.49225E-06  7680   0.273E-01    0.330E-02
DAV:  43    -0.216302555325E+03   -0.27707E-04   -0.14459E-04 13620   0.166E-01    0.204E-02
DAV:  44    -0.216302559413E+03   -0.40878E-05   -0.49791E-05 10830   0.563E-02
   1 F= -.21630256E+03 E0= -.21630256E+03  d E =-.769302E-20  mag=    16.0019

MnZn2CuNiCl10, as DFT relaxed it:
P1; a 3.569, b 6.728, c 27.129, α 87.5, β 88.1, γ 75.1
Mn 0.384 0.210 0.105
Mn 0.017 0.993 0.000
Zn 0.757 0.417 0.207
Zn 0.645 0.785 0.898
Zn 0.267 0.584 0.798
Zn 0.881 0.375 0.699
Cu 0.940 0.017 0.498
Cu 0.449 0.190 0.599
Ni 0.512 0.825 0.401
Ni 0.133 0.619 0.305
Cl 0.061 0.710 0.456
Cl 0.211 0.540 0.150
Cl 0.674 0.507 0.360
Cl 0.841 0.330 0.045
Cl 0.299 0.301 0.264
Cl 0.314 0.139 0.441
Cl 0.927 0.090 0.165
Cl 0.968 0.934 0.346
Cl 0.560 0.873 0.060
Cl 0.590 0.737 0.250
Cl 0.190 0.662 0.954
Cl 0.322 0.498 0.640
Cl 0.813 0.463 0.854
Cl 0.790 0.320 0.539
Cl 0.438 0.260 0.756
Cl 0.475 0.112 0.940
Cl 0.083 0.062 0.656
Cl 0.100 0.906 0.841
Cl 0.601 0.888 0.558
Cl 0.723 0.702 0.740
Mn has 6 Cl at 2.52–2.54 Å; Zn has 6 Cl at 2.39–2.53 Å; Cu has 5 Cl at 2.27–2.72 Å; Ni has 6 Cl at 2.35–2.45 Å.

The relaxation of MnZn2CuNiCl10 on the coarser k-mesh, printed by the script:
step   energy/eV  volume/Å³  force/(eV/Å)  pressure/GPa  cycles
   1  -264.55402    629.527        0.1204        -0.014      32
   2  -264.53534    642.175        0.1387        -0.371      18
   3  -264.56031    627.441        0.0625         0.144      18
   4  -264.56214    628.884        0.0113          0.09      13

VASP's OSZICAR for MnZn2CuNiCl10, on the final 7×4×1 k-mesh:
       N       E                     dE             d eps       ncg     rms          rms(c)
DAV:   1     0.462374859219E+04    0.46237E+04   -0.12101E+05 16320   0.291E+03
DAV:   2     0.941127211857E+03   -0.36826E+04   -0.33824E+04 17565   0.103E+03
DAV:   3    -0.123810571235E+03   -0.10649E+04   -0.98492E+03 20910   0.530E+02
DAV:   4    -0.326004448795E+03   -0.20219E+03   -0.19719E+03 21525   0.237E+02
DAV:   5    -0.349549145955E+03   -0.23545E+02   -0.23164E+02 21600   0.807E+01
DAV:   6    -0.352792315359E+03   -0.32432E+01   -0.31947E+01 21570   0.281E+01    0.536E+01
DAV:   7    -0.286993734088E+03    0.65799E+02   -0.43723E+02 18600   0.239E+02    0.560E+01
DAV:   8    -0.265827213517E+03    0.21167E+02   -0.82073E+01 19545   0.158E+02    0.455E+01
DAV:   9    -0.262097443544E+03    0.37298E+01   -0.34395E+01 21180   0.708E+01    0.198E+01
DAV:  10    -0.263534951897E+03   -0.14375E+01   -0.30031E+00 20475   0.202E+01    0.163E+01
DAV:  11    -0.264379849125E+03   -0.84490E+00   -0.10637E+00 21075   0.210E+01    0.125E+01
DAV:  12    -0.264307205748E+03    0.72643E-01   -0.29004E+00 19770   0.363E+01    0.747E+00
DAV:  13    -0.264476515849E+03   -0.16931E+00   -0.15827E+00 21045   0.138E+01    0.473E+00
DAV:  14    -0.264648913850E+03   -0.17240E+00   -0.30884E-01 19830   0.160E+01    0.264E+00
DAV:  15    -0.264645031602E+03    0.38822E-02   -0.16053E-01 21285   0.924E+00    0.165E+00
DAV:  16    -0.264616933342E+03    0.28098E-01   -0.68294E-02 20415   0.997E+00    0.887E-01
DAV:  17    -0.264613030455E+03    0.39029E-02   -0.51250E-02 21450   0.437E+00    0.687E-01
DAV:  18    -0.264606942773E+03    0.60877E-02   -0.97483E-03 20985   0.283E+00    0.440E-01
DAV:  19    -0.264596713485E+03    0.10229E-01   -0.82407E-03 20940   0.610E+00    0.367E-01
DAV:  20    -0.264590887915E+03    0.58256E-02   -0.10338E-02 21090   0.438E+00    0.299E-01
DAV:  21    -0.264589706689E+03    0.11812E-02   -0.16019E-02 20790   0.155E+00    0.175E-01
DAV:  22    -0.264589700464E+03    0.62247E-05   -0.63399E-03 20835   0.623E-01    0.179E-01
DAV:  23    -0.264589537526E+03    0.16294E-03   -0.82434E-04 20340   0.242E-01    0.162E-01
DAV:  24    -0.264589069070E+03    0.46846E-03   -0.92085E-05 15690   0.366E-01    0.129E-01
DAV:  25    -0.264588007763E+03    0.10613E-02   -0.13886E-03 20040   0.208E+00    0.109E-01
DAV:  26    -0.264588100427E+03   -0.92665E-04   -0.12963E-03 19095   0.162E-01    0.962E-02
DAV:  27    -0.264588092793E+03    0.76346E-05   -0.87524E-05 15630   0.182E-01
   1 F= -.26458809E+03 E0= -.26458809E+03  d E =-.311964E-52  mag=    15.9936

Mn2Zn3Cu3Ni2Cl20, as DFT relaxed it:
P1; a 3.576, b 9.210, c 19.755, α 78.1, β 86.6, γ 82.6
Mn 0.689 0.153 0.947
Mn 0.264 0.841 0.052
Zn 0.112 0.460 0.843
Zn 0.525 0.762 0.744
Zn 0.835 0.537 0.157
Cu 0.100 0.942 0.352
Cu 0.765 0.643 0.449
Cu 0.437 0.240 0.254
Ni 0.371 0.351 0.547
Ni 0.942 0.059 0.645
Cl 0.830 0.658 0.034
Cl 0.801 0.521 0.565
Cl 0.507 0.895 0.624
Cl 0.120 0.334 0.966
Cl 0.411 0.358 0.138
Cl 0.261 0.709 0.176
Cl 0.117 0.054 0.236
Cl 0.696 0.021 0.073
Cl 0.100 0.590 0.723
Cl 0.949 0.935 0.764
Cl 0.764 0.760 0.334
Cl 0.375 0.226 0.664
Cl 0.682 0.290 0.822
Cl 0.539 0.632 0.865
Cl 0.258 0.973 0.926
Cl 0.796 0.413 0.274
Cl 0.406 0.470 0.430
Cl 0.084 0.830 0.467
Cl 0.936 0.185 0.529
Cl 0.436 0.124 0.370
Mn has 6 Cl at 2.50–2.53 Å; Zn has 6 Cl at 2.38–2.53 Å; Cu has 4 or 5 Cl at 2.27–2.68 Å; Ni has 6 Cl at 2.34–2.46 Å.

The relaxation of Mn2Zn3Cu3Ni2Cl20 on the coarser k-mesh, printed by the script:
step   energy/eV  volume/Å³  force/(eV/Å)  pressure/GPa  cycles
   1  -264.71941    635.501        0.0865        -0.019      45
   2  -264.69579     648.27        0.0823        -0.382      16
   3  -264.72417    631.128         0.033         0.153      15

VASP's OSZICAR for Mn2Zn3Cu3Ni2Cl20, on the final 7×3×2 k-mesh:
       N       E                     dE             d eps       ncg     rms          rms(c)
DAV:   1     0.450929078471E+04    0.45093E+04   -0.12444E+05 23835   0.277E+03
DAV:   2     0.792046591439E+03   -0.37172E+04   -0.34376E+04 26025   0.974E+02
DAV:   3    -0.182108556471E+03   -0.97416E+03   -0.90205E+03 31260   0.498E+02
DAV:   4    -0.338311022120E+03   -0.15620E+03   -0.15280E+03 31665   0.203E+02
DAV:   5    -0.354979055359E+03   -0.16668E+02   -0.16400E+02 31680   0.626E+01
DAV:   6    -0.357297468519E+03   -0.23184E+01   -0.22872E+01 31650   0.242E+01    0.558E+01
DAV:   7    -0.286019394410E+03    0.71278E+02   -0.49617E+02 27180   0.232E+02    0.565E+01
DAV:   8    -0.265218382959E+03    0.20801E+02   -0.62446E+01 29310   0.166E+02    0.455E+01
DAV:   9    -0.262423205456E+03    0.27952E+01   -0.50745E+01 30930   0.871E+01    0.231E+01
DAV:  10    -0.263220618601E+03   -0.79741E+00   -0.52757E+00 29970   0.309E+01    0.184E+01
DAV:  11    -0.263901426307E+03   -0.68081E+00   -0.11419E+00 31005   0.171E+01    0.156E+01
DAV:  12    -0.264721786872E+03   -0.82036E+00   -0.26553E+00 28035   0.460E+01    0.101E+01
DAV:  13    -0.264433390117E+03    0.28840E+00   -0.27325E+00 30735   0.261E+01    0.861E+00
DAV:  14    -0.264732476825E+03   -0.29909E+00   -0.99983E-01 26310   0.355E+01    0.351E+00
DAV:  15    -0.264763974806E+03   -0.31498E-01   -0.47512E-01 30840   0.169E+01    0.180E+00
DAV:  16    -0.264759939378E+03    0.40354E-02   -0.86020E-02 31185   0.593E+00    0.110E+00
DAV:  17    -0.264752816059E+03    0.71233E-02   -0.34224E-02 30705   0.737E+00    0.663E-01
DAV:  18    -0.264749632282E+03    0.31838E-02   -0.33984E-02 30900   0.416E+00    0.410E-01
DAV:  19    -0.264749103776E+03    0.52851E-03   -0.12538E-02 30330   0.108E+00    0.331E-01
DAV:  20    -0.264748235976E+03    0.86780E-03   -0.22030E-03 31335   0.444E-01    0.279E-01
DAV:  21    -0.264745963352E+03    0.22726E-02   -0.11121E-03 29355   0.143E+00    0.149E-01
DAV:  22    -0.264744800237E+03    0.11631E-02   -0.24646E-03 30285   0.103E+00    0.888E-02
DAV:  23    -0.264744834624E+03   -0.34387E-04   -0.26198E-03 30870   0.437E-01    0.738E-02
DAV:  24    -0.264744817258E+03    0.17366E-04   -0.46913E-04 29595   0.216E-01    0.772E-02
DAV:  25    -0.264744708107E+03    0.10915E-03   -0.20468E-05 15675   0.293E-01    0.597E-02
DAV:  26    -0.264744601102E+03    0.10701E-03   -0.91572E-05 22575   0.633E-01    0.380E-02
DAV:  27    -0.264744599775E+03    0.13265E-05   -0.23700E-04 25830   0.377E-01    0.431E-02
DAV:  28    -0.264744615378E+03   -0.15603E-04   -0.20379E-04 28245   0.911E-02    0.339E-02
DAV:  29    -0.264744614470E+03    0.90810E-06   -0.86861E-06 13170   0.410E-02
   1 F= -.26474461E+03 E0= -.26474461E+03  d E =-.237095E-47  mag=    17.0000

MnZn3Cu2Ni2Cl16, as DFT relaxed it:
P1; a 3.559, b 6.689, c 21.711, α 94.4, β 92.4, γ 104.8
Mn 0.300 0.725 0.876
Zn 0.919 0.760 0.371
Zn 0.956 0.997 0.003
Zn 0.566 0.022 0.494
Cu 0.166 0.259 0.620
Cu 0.688 0.481 0.749
Ni 0.611 0.251 0.127
Ni 0.264 0.503 0.248
Cl 0.087 0.165 0.195
Cl 0.137 0.341 0.059
Cl 0.433 0.910 0.075
Cl 0.787 0.588 0.180
Cl 0.104 0.108 0.423
Cl 0.443 0.845 0.299
Cl 0.394 0.672 0.443
Cl 0.738 0.414 0.316
Cl 0.523 0.158 0.695
Cl 0.783 0.359 0.549
Cl 0.026 0.929 0.568
Cl 0.330 0.582 0.674
Cl 0.480 0.087 0.932
Cl 0.835 0.816 0.800
Cl 0.773 0.644 0.952
Cl 0.068 0.377 0.820
Mn has 6 Cl at 2.47–2.57 Å; Zn has 6 Cl at 2.39–2.53 Å; Cu has 5 Cl at 2.27–2.72 Å; Ni has 6 Cl at 2.37–2.42 Å.

The relaxation of MnZn3Cu2Ni2Cl16 on the coarser k-mesh, printed by the script:
step   energy/eV  volume/Å³  force/(eV/Å)  pressure/GPa  cycles
   1  -207.92277    498.249        0.0883         -0.03      29
   2  -207.90794    508.258        0.0826        -0.369      15
   3  -207.92489    496.005        0.0641         0.164      15
   4  -207.92675    497.258        0.0159         0.164      15

VASP's OSZICAR for MnZn3Cu2Ni2Cl16, on the final 7×4×1 k-mesh:
       N       E                     dE             d eps       ncg     rms          rms(c)
DAV:   1     0.328794001096E+04    0.32879E+04   -0.10509E+05 13980   0.286E+03
DAV:   2     0.507539628222E+03   -0.27804E+04   -0.25639E+04 15135   0.930E+02
DAV:   3    -0.191705191014E+03   -0.69924E+03   -0.65320E+03 17775   0.443E+02
DAV:   4    -0.274071663529E+03   -0.82366E+02   -0.80759E+02 17940   0.157E+02
DAV:   5    -0.280297448051E+03   -0.62258E+01   -0.61197E+01 17655   0.373E+01
DAV:   6    -0.280976203569E+03   -0.67876E+00   -0.67064E+00 17280   0.123E+01    0.515E+01
DAV:   7    -0.229570917210E+03    0.51405E+02   -0.17892E+02 16230   0.247E+02    0.536E+01
DAV:   8    -0.206430923231E+03    0.23140E+02   -0.35592E+01 16545   0.181E+02    0.341E+01
DAV:   9    -0.205850975856E+03    0.57995E+00   -0.28345E+01 17265   0.994E+01    0.176E+01
DAV:  10    -0.207032380159E+03   -0.11814E+01   -0.18428E+00 17175   0.295E+01    0.156E+01
DAV:  11    -0.208494073053E+03   -0.14617E+01   -0.25104E+00 15705   0.705E+01    0.245E+01
DAV:  12    -0.207957051697E+03    0.53702E+00   -0.12805E+01 16065   0.736E+01    0.919E+00
DAV:  13    -0.207917039654E+03    0.40012E-01   -0.12418E+00 17370   0.207E+01    0.634E+00
DAV:  14    -0.207958576772E+03   -0.41537E-01   -0.86416E-01 14100   0.585E+01    0.197E+00
DAV:  15    -0.207987927746E+03   -0.29351E-01   -0.43780E-01 18000   0.953E+00    0.144E+00
DAV:  16    -0.207975579100E+03    0.12349E-01   -0.62565E-02 16920   0.779E+00    0.106E+00
DAV:  17    -0.207960328353E+03    0.15251E-01   -0.35834E-02 17610   0.668E+00    0.603E-01
DAV:  18    -0.207958973541E+03    0.13548E-02   -0.55189E-02 17145   0.510E+00    0.574E-01
DAV:  19    -0.207957802026E+03    0.11715E-02   -0.89732E-03 17745   0.182E+00    0.459E-01
DAV:  20    -0.207956525332E+03    0.12767E-02   -0.78457E-04 17235   0.865E-01    0.401E-01
DAV:  21    -0.207948995576E+03    0.75298E-02   -0.29015E-03 15795   0.600E+00    0.167E-01
DAV:  22    -0.207947383985E+03    0.16116E-02   -0.40883E-03 17775   0.276E+00    0.137E-01
DAV:  23    -0.207947280000E+03    0.10399E-03   -0.30054E-03 17370   0.111E+00    0.105E-01
DAV:  24    -0.207946731096E+03    0.54890E-03   -0.32878E-04 16785   0.679E-01    0.742E-02
DAV:  25    -0.207946226100E+03    0.50500E-03   -0.37282E-04 16740   0.141E+00    0.561E-02
DAV:  26    -0.207946162529E+03    0.63571E-04   -0.80918E-04 17040   0.965E-01    0.320E-02
DAV:  27    -0.207946226326E+03   -0.63797E-04   -0.76785E-04 16530   0.194E-01    0.451E-02
DAV:  28    -0.207946224083E+03    0.22429E-05   -0.16125E-05 10230   0.822E-02
   1 F= -.20794622E+03 E0= -.20794622E+03  d E =-.447634E-11  mag=    11.0001

NiCl2, as DFT relaxed it:
R-3m; a 3.450, b 3.450, c 17.188, α 90.0, β 90.0, γ 120.0
Ni 3a 0.000 0.000 0.000
Cl 6c 0.000 0.000 0.743
Ni has 6 Cl at 2.39 Å.

The relaxation of NiCl2 on the coarser k-mesh, printed by the script:
step  energy/eV  volume/Å³  force/(eV/Å)  pressure/GPa  cycles
   1  -27.19033     63.431         0.014        -1.581      19
   2  -27.19873     62.166        0.0101        -1.368      12
   3   -27.2098     58.449        0.0156         -0.01      15
   4  -27.21131     59.262        0.0091         0.208      14
   5  -27.21194     59.045        0.0004         0.086      14

VASP's OSZICAR for NiCl2, on the final 8×8×4 k-mesh:
       N       E                     dE             d eps       ncg     rms          rms(c)
DAV:   1     0.297234312014E+03    0.29723E+03   -0.17627E+04 11848   0.237E+03
DAV:   2    -0.150271203486E+02   -0.31226E+03   -0.29021E+03 11456   0.678E+02
DAV:   3    -0.381890417732E+02   -0.23162E+02   -0.22978E+02 11704   0.173E+02
DAV:   4    -0.389530822769E+02   -0.76404E+00   -0.76323E+00 10648   0.231E+01
DAV:   5    -0.390048077313E+02   -0.51725E-01   -0.51715E-01 10088   0.531E+00
DAV:   6    -0.390082067861E+02   -0.33991E-02   -0.33988E-02 11024   0.178E+00    0.184E+01
DAV:   7    -0.268754660750E+02    0.12133E+02   -0.22231E+01 10704   0.217E+02    0.609E+00
DAV:   8    -0.271198340354E+02   -0.24437E+00   -0.11074E+00 11976   0.283E+01    0.452E+00
DAV:   9    -0.271646854937E+02   -0.44851E-01   -0.56058E-01 10512   0.253E+01    0.209E+00
DAV:  10    -0.272059850799E+02   -0.41300E-01   -0.99083E-02 12304   0.113E+01    0.100E+00
DAV:  11    -0.272124722131E+02   -0.64871E-02   -0.12377E-02 10960   0.468E+00    0.670E-01
DAV:  12    -0.272113588290E+02    0.11134E-02   -0.70505E-03 11872   0.553E+00    0.232E-01
DAV:  13    -0.272120134054E+02   -0.65458E-03   -0.24495E-03 11544   0.164E+00    0.922E-02
DAV:  14    -0.272120945547E+02   -0.81149E-04   -0.26159E-04 11856   0.769E-01    0.570E-02
DAV:  15    -0.272120543165E+02    0.40238E-04   -0.50108E-05 11360   0.200E-01    0.224E-02
DAV:  16    -0.272120371184E+02    0.17198E-04   -0.13821E-05 11560   0.129E-01    0.818E-03
DAV:  17    -0.272120323273E+02    0.47912E-05   -0.35320E-06  9224   0.807E-02    0.486E-03
DAV:  18    -0.272120314553E+02    0.87196E-06   -0.57622E-07  5936   0.289E-02
   1 F= -.27212031E+02 E0= -.27212031E+02  d E =-.729661E-93  mag=     2.0000

The lowest states of the two searches for MnZn2CuNiCl10, in the potential:
group  atoms  Å³/atom  meV/atom
P1        30    20.98       0.0
P1        30    20.99       0.0
P1        30    20.99       0.0
P-1       30    20.99       0.1
P1        30    20.99       0.2
P1        30    20.98       0.2
P1        30    21.10       1.6
P1        30    21.09       1.8
P1        15    20.95       2.0
P1        30    21.02       2.1
P1        30    21.09       2.1
P1        30    21.03       2.2

The lowest of them:
P1; a 3.574, b 6.722, c 27.171, α 87.3, β 88.1, γ 75.0
Mn 0.384 0.210 0.105
Mn 0.017 0.994 0.000
Zn 0.756 0.420 0.207
Zn 0.645 0.786 0.897
Zn 0.267 0.584 0.797
Zn 0.883 0.374 0.698
Cu 0.941 0.015 0.498
Cu 0.450 0.188 0.599
Ni 0.510 0.824 0.401
Ni 0.131 0.621 0.305
Cl 0.063 0.708 0.456
Cl 0.211 0.541 0.150
Cl 0.674 0.507 0.359
Cl 0.841 0.330 0.045
Cl 0.298 0.302 0.263
Cl 0.314 0.138 0.441
Cl 0.927 0.091 0.164
Cl 0.964 0.936 0.346
Cl 0.560 0.874 0.060
Cl 0.587 0.739 0.250
Cl 0.191 0.664 0.954
Cl 0.323 0.496 0.641
Cl 0.813 0.465 0.854
Cl 0.793 0.318 0.540
Cl 0.439 0.260 0.756
Cl 0.474 0.113 0.940
Cl 0.085 0.059 0.657
Cl 0.099 0.907 0.841
Cl 0.600 0.885 0.558
Cl 0.722 0.701 0.741
Mn has 6 Cl at 2.51–2.54 Å; Zn has 6 Cl at 2.38–2.52 Å; Cu has 5 Cl at 2.27–2.72 Å; Ni has 6 Cl at 2.35–2.46 Å.

The lowest states of the two searches for MnZnCuNiCl8, in the potential:
group  atoms  Å³/atom  meV/atom
P1        24    21.01       0.0
P1        24    21.01       0.0
P-1       24    21.01       0.1
P1        24    20.99       0.2
P1        24    20.99       0.2
P1        24    21.00       0.2
P1        24    21.00       0.3
P1        24    21.00       0.3
P1        24    21.00       0.3
P1        24    21.00       0.4
P1        24    20.99       0.5
P1        24    21.01       0.5

The lowest of them:
P1; a 3.580, b 5.758, c 24.483, α 88.7, β 88.0, γ 89.3
Mn 0.481 0.988 0.003
Mn 0.013 0.001 0.871
Zn 0.951 0.976 0.132
Zn 0.544 0.017 0.743
Cu 0.548 0.019 0.499
Cu 0.946 0.977 0.376
Ni 0.423 0.966 0.255
Ni 0.072 0.030 0.620
Cl 0.932 0.741 0.215
Cl 0.439 0.206 0.174
Cl 0.966 0.224 0.048
Cl 0.463 0.744 0.090
Cl 0.953 0.767 0.457
Cl 0.542 0.230 0.418
Cl 0.917 0.194 0.294
Cl 0.376 0.737 0.335
Cl 0.056 0.788 0.701
Cl 0.562 0.254 0.660
Cl 0.119 0.260 0.540
Cl 0.577 0.802 0.580
Cl 0.996 0.751 0.959
Cl 0.498 0.238 0.916
Cl 0.031 0.248 0.785
Cl 0.529 0.766 0.827
Mn has 6 Cl at 2.51–2.55 Å; Zn has 6 Cl at 2.42–2.48 Å; Cu has 5 Cl at 2.27–2.72 Å; Ni has 6 Cl at 2.34–2.45 Å.

The lowest states of the two searches for Mn2Zn3Cu2Ni3Cl20, in the potential:
group  atoms  Å³/atom  meV/atom
P1        60    20.92       0.0
P1        60    20.89       0.0
P1        60    20.88       0.1
P1        60    20.89       0.1
P1        30    20.89       0.1
P1        60    20.92       0.1
P1        30    20.91       0.1
P1        30    20.92       0.1
P1        60    20.90       0.2
P1        30    20.90       0.2
P1        30    20.92       0.2
P1        30    20.92       0.3

The lowest of them:
P1; a 7.132, b 9.291, c 19.599, α 78.1, β 85.9, γ 81.3
Mn 0.391 0.099 0.304
Mn 0.599 0.409 0.196
Mn 0.893 0.101 0.304
Mn 0.596 0.901 0.701
Zn 0.809 0.710 0.095
Zn 0.101 0.408 0.196
Zn 0.515 0.493 0.499
Zn 0.808 0.199 0.600
Zn 0.889 0.604 0.804
Zn 0.516 0.004 0.994
Cu 0.200 0.793 0.403
Cu 0.703 0.794 0.403
Cu 0.202 0.304 0.899
Cu 0.703 0.304 0.898
Ni 0.016 0.496 0.500
Ni 0.306 0.711 0.096
Ni 0.386 0.602 0.802
Ni 0.017 0.007 0.995
Ni 0.099 0.901 0.701
Ni 0.303 0.200 0.600
Cl 0.100 0.283 0.320
Cl 0.032 0.620 0.382
Cl 0.305 0.586 0.216
Cl 0.183 0.917 0.285
Cl 0.514 0.878 0.116
Cl 0.384 0.231 0.177
Cl 0.729 0.174 0.015
Cl 0.589 0.546 0.072
Cl 0.871 0.966 0.427
Cl 0.813 0.327 0.479
Cl 0.599 0.279 0.323
Cl 0.532 0.623 0.380
Cl 0.816 0.583 0.217
Cl 0.684 0.919 0.284
Cl 0.023 0.881 0.115
Cl 0.895 0.233 0.176
Cl 0.219 0.177 0.015
Cl 0.101 0.540 0.075
Cl 0.370 0.965 0.427
Cl 0.299 0.326 0.481
Cl 0.104 0.774 0.820
Cl 0.032 0.130 0.877
Cl 0.298 0.075 0.720
Cl 0.185 0.431 0.783
Cl 0.512 0.367 0.621
Cl 0.377 0.725 0.682
Cl 0.728 0.663 0.520
Cl 0.587 0.037 0.577
Cl 0.873 0.476 0.922
Cl 0.814 0.838 0.975
Cl 0.591 0.768 0.825
Cl 0.533 0.132 0.875
Cl 0.820 0.071 0.721
Cl 0.675 0.435 0.782
Cl 0.021 0.371 0.619
Cl 0.896 0.729 0.681
Cl 0.217 0.665 0.520
Cl 0.099 0.028 0.582
Cl 0.372 0.478 0.920
Cl 0.300 0.836 0.977
Mn has 6 Cl at 2.48–2.55 Å; Zn has 6 Cl at 2.38–2.52 Å; Cu has 6 Cl at 2.27–2.72 Å; Ni has 6 Cl at 2.36–2.45 Å.

The lowest states of the two searches for Mn2Zn3Cu3Ni2Cl20, in the potential:
group  atoms  Å³/atom  meV/atom
P1        30    21.18       0.0
P1        30    21.19       0.0
P1        60    21.19       0.1
P1        30    21.08       0.2
P1        30    21.08       0.3
P1        30    21.10       0.3
P1        60    21.03       2.8
P1        30    21.05       2.8
P1        60    21.06       3.0
P1        30    21.09       3.1
P1        30    21.08       3.2
P1        30    21.07       3.2

The lowest of them:
P1; a 3.586, b 9.243, c 19.774, α 78.1, β 86.5, γ 82.6
Mn 0.686 0.154 0.946
Mn 0.261 0.840 0.053
Zn 0.107 0.462 0.843
Zn 0.523 0.763 0.743
Zn 0.834 0.534 0.158
Cu 0.102 0.941 0.352
Cu 0.768 0.644 0.449
Cu 0.439 0.237 0.255
Ni 0.376 0.352 0.546
Ni 0.945 0.061 0.645
Cl 0.829 0.658 0.035
Cl 0.804 0.521 0.565
Cl 0.510 0.896 0.624
Cl 0.117 0.334 0.965
Cl 0.410 0.358 0.139
Cl 0.259 0.707 0.177
Cl 0.114 0.054 0.237
Cl 0.693 0.020 0.072
Cl 0.097 0.592 0.722
Cl 0.950 0.935 0.763
Cl 0.764 0.761 0.334
Cl 0.379 0.226 0.664
Cl 0.679 0.291 0.822
Cl 0.535 0.633 0.864
Cl 0.255 0.974 0.927
Cl 0.796 0.410 0.275
Cl 0.408 0.471 0.430
Cl 0.090 0.828 0.468
Cl 0.942 0.186 0.528
Cl 0.439 0.122 0.370
Mn has 6 Cl at 2.50–2.55 Å; Zn has 6 Cl at 2.37–2.52 Å; Cu has 4 or 5 Cl at 2.28–2.69 Å; Ni has 6 Cl at 2.33–2.47 Å.

The lowest states of the two searches for Mn3Zn3Cu2Ni2Cl20, in the potential:
group  atoms  Å³/atom  meV/atom
P1        60    21.25       0.0
P1        60    21.25       0.0
P1        60    21.23       0.1
P1        30    21.24       0.1
P1        30    21.24       0.1
P1        30    21.24       0.2
P1        60    21.16       0.6
P1        60    21.18       1.0
P1        30    21.26       1.0
P1        60    21.16       1.0
P1        60    21.16       1.0
P1        60    21.16       1.1

The lowest of them:
P1; a 7.181, b 7.897, c 23.232, α 82.7, β 88.0, γ 77.3
Mn 0.993 0.005 0.997
Mn 0.492 0.006 0.997
Mn 0.496 0.493 0.501
Mn 0.308 0.692 0.102
Mn 0.994 0.493 0.501
Mn 0.806 0.692 0.102
Zn 0.182 0.320 0.898
Zn 0.308 0.188 0.602
Zn 0.682 0.320 0.898
Zn 0.684 0.808 0.402
Zn 0.120 0.380 0.200
Zn 0.183 0.809 0.402
Cu 0.401 0.605 0.797
Cu 0.901 0.605 0.797
Cu 0.900 0.096 0.301
Cu 0.403 0.095 0.301
Ni 0.808 0.187 0.602
Ni 0.117 0.891 0.698
Ni 0.619 0.891 0.698
Ni 0.620 0.383 0.202
Cl 0.382 0.875 0.629
Cl 0.734 0.500 0.577
Cl 0.576 0.169 0.531
Cl 0.414 0.332 0.970
Cl 0.705 0.586 0.724
Cl 0.041 0.201 0.673
Cl 0.881 0.878 0.628
Cl 0.233 0.505 0.576
Cl 0.951 0.302 0.825
Cl 0.351 0.908 0.768
Cl 0.205 0.586 0.724
Cl 0.551 0.201 0.673
Cl 0.253 0.998 0.922
Cl 0.592 0.628 0.870
Cl 0.451 0.302 0.824
Cl 0.852 0.907 0.768
Cl 0.066 0.168 0.531
Cl 0.914 0.331 0.970
Cl 0.753 0.999 0.922
Cl 0.092 0.628 0.871
Cl 0.880 0.367 0.131
Cl 0.230 0.019 0.073
Cl 0.069 0.678 0.027
Cl 0.916 0.820 0.474
Cl 0.209 0.072 0.228
Cl 0.547 0.697 0.178
Cl 0.392 0.366 0.130
Cl 0.730 0.019 0.073
Cl 0.453 0.792 0.329
Cl 0.847 0.398 0.273
Cl 0.707 0.077 0.227
Cl 0.047 0.700 0.177
Cl 0.755 0.488 0.425
Cl 0.094 0.118 0.374
Cl 0.952 0.793 0.328
Cl 0.358 0.397 0.273
Cl 0.569 0.679 0.026
Cl 0.416 0.820 0.474
Cl 0.255 0.488 0.425
Cl 0.594 0.117 0.375
Mn has 6 Cl at 2.51–2.53 Å; Zn has 6 Cl at 2.38–2.54 Å; Cu has 5 or 6 Cl at 2.28–2.73 Å; Ni has 6 Cl at 2.36–2.46 Å.

The lowest states of the two searches for MnZn3Cu2Ni2Cl16, in the potential:
group  atoms  Å³/atom  meV/atom
P1        24    20.76       0.0
P1        24    20.75       0.0
P1        24    20.77       0.1
P1        24    20.77       0.1
P1        48    20.79       0.1
P1        24    20.76       0.2
P1        24    20.76       0.2
P1        24    20.78       0.2
P1        48    20.77       0.3
P1        24    20.77       0.4
P1        48    20.77       0.5
P1        24    20.77       0.5

The lowest of them:
P1; a 3.565, b 6.689, c 21.728, α 94.1, β 92.3, γ 105.0
Mn 0.302 0.728 0.876
Zn 0.918 0.758 0.371
Zn 0.958 0.999 0.003
Zn 0.567 0.021 0.495
Cu 0.166 0.258 0.620
Cu 0.688 0.481 0.748
Ni 0.612 0.251 0.127
Ni 0.264 0.502 0.248
Cl 0.086 0.164 0.195
Cl 0.139 0.342 0.059
Cl 0.433 0.911 0.075
Cl 0.789 0.589 0.180
Cl 0.104 0.106 0.423
Cl 0.443 0.843 0.299
Cl 0.392 0.670 0.443
Cl 0.737 0.412 0.316
Cl 0.524 0.156 0.695
Cl 0.782 0.358 0.549
Cl 0.026 0.928 0.568
Cl 0.328 0.582 0.674
Cl 0.483 0.089 0.932
Cl 0.832 0.817 0.799
Cl 0.774 0.646 0.952
Cl 0.067 0.379 0.820
Mn has 6 Cl at 2.48–2.54 Å; Zn has 6 Cl at 2.39–2.53 Å; Cu has 4 or 5 Cl at 2.27–2.71 Å; Ni has 6 Cl at 2.38–2.42 Å.
